# Phonons of KCa2Cl5 in DFT: K2Na2Ca10Ag3HgCl28

Calculated with VASP (r²SCAN+rVV10) and phonopy.

## The displacements

| Run | Atom | Displacement (Å) | Energy above the undisplaced cell (meV) | Restoring force over displacement (eV/Å²) | Electronic steps |
| --- | --- | --- | --- | --- | --- |
| 1 | K 1 | 0.0149 0.0133 −0.0000 | 0.51 | 2.564 | 8 |
| 2 | K 1 | −0.0149 0.0133 0.0000 | 0.43 | 1.902 | 8 |
| 3 | K 1 | −0.0001 0.0000 0.0200 | 0.30 | 1.669 | 8 |
| 4 | Ca 9 | 0.0149 0.0133 −0.0000 | 0.30 | 3.404 | 8 |
| 5 | Ca 9 | −0.0149 0.0133 0.0000 | 0.83 | 4.573 | 8 |
| 6 | Ca 9 | −0.0001 0.0000 0.0200 | 0.77 | 4.559 | 8 |
| 7 | Ca 17 | 0.0149 0.0133 −0.0000 | 1.06 | 6.079 | 8 |
| 8 | Ca 17 | −0.0149 0.0133 0.0000 | 0.88 | 5.100 | 8 |
| 9 | Ca 17 | −0.0001 0.0000 0.0200 | 1.03 | 4.941 | 8 |
| 10 | Cl 25 | 0.0149 0.0133 −0.0000 | 0.85 | 4.287 | 8 |
| 11 | Cl 25 | −0.0149 0.0133 0.0000 | 0.93 | 5.328 | 8 |
| 12 | Cl 25 | −0.0001 0.0000 0.0200 | 0.45 | 3.890 | 8 |
| 13 | Cl 33 | 0.0149 0.0133 −0.0000 | 0.75 | 3.426 | 8 |
| 14 | Cl 33 | −0.0149 0.0133 0.0000 | 0.56 | 3.264 | 8 |
| 15 | Cl 33 | −0.0001 0.0000 0.0200 | 0.87 | 3.952 | 8 |
| 16 | Cl 41 | 0.0149 0.0133 −0.0000 | 0.71 | 4.255 | 8 |
| 17 | Cl 41 | −0.0149 0.0133 0.0000 | 0.80 | 4.217 | 8 |
| 18 | Cl 41 | −0.0001 0.0000 0.0200 | 0.38 | 2.384 | 8 |
| 19 | Cl 49 | 0.0149 0.0133 −0.0000 | 0.90 | 3.836 | 8 |
| 20 | Cl 49 | −0.0149 0.0133 0.0000 | 0.37 | 2.790 | 8 |
| 21 | Cl 49 | −0.0001 0.0000 0.0200 | 0.64 | 4.181 | 8 |
| 22 | Cl 57 | 0.0149 0.0133 −0.0000 | 0.87 | 2.394 | 8 |
| 23 | Cl 57 | −0.0149 0.0133 0.0000 | 0.76 | 3.576 | 8 |
| 24 | Cl 57 | −0.0001 0.0000 0.0200 | 0.74 | 3.648 | 8 |
| 25 | K 1 | −0.0149 −0.0133 0.0000 | 0.52 | 2.595 | 8 |
| 26 | K 1 | 0.0149 −0.0133 −0.0000 | 0.34 | 1.948 | 8 |
| 27 | K 1 | 0.0001 0.0000 −0.0200 | 0.37 | 1.695 | 8 |
| 28 | Ca 9 | −0.0149 −0.0133 0.0000 | 1.05 | 3.347 | 8 |
| 29 | Ca 9 | 0.0149 −0.0133 −0.0000 | 1.00 | 4.533 | 8 |
| 30 | Ca 9 | 0.0001 0.0000 −0.0200 | 1.06 | 4.550 | 8 |
| 31 | Ca 17 | −0.0149 −0.0133 0.0000 | 1.37 | 6.059 | 8 |
| 32 | Ca 17 | 0.0149 −0.0133 −0.0000 | 1.16 | 5.097 | 8 |
| 33 | Ca 17 | 0.0001 0.0000 −0.0200 | 0.96 | 5.014 | 8 |
| 34 | Cl 25 | −0.0149 −0.0133 0.0000 | 0.83 | 4.133 | 8 |
| 35 | Cl 25 | 0.0149 −0.0133 −0.0000 | 1.19 | 5.268 | 8 |
| 36 | Cl 25 | 0.0001 0.0000 −0.0200 | 1.07 | 3.681 | 8 |
| 37 | Cl 33 | −0.0149 −0.0133 0.0000 | 0.62 | 3.460 | 8 |
| 38 | Cl 33 | 0.0149 −0.0133 −0.0000 | 0.76 | 3.345 | 8 |
| 39 | Cl 33 | 0.0001 0.0000 −0.0200 | 0.74 | 4.089 | 8 |
| 40 | Cl 41 | −0.0149 −0.0133 0.0000 | 0.96 | 4.065 | 8 |
| 41 | Cl 41 | 0.0149 −0.0133 −0.0000 | 0.83 | 3.979 | 8 |
| 42 | Cl 41 | 0.0001 0.0000 −0.0200 | 0.56 | 2.322 | 8 |
| 43 | Cl 49 | −0.0149 −0.0133 0.0000 | 0.65 | 3.837 | 8 |
| 44 | Cl 49 | 0.0149 −0.0133 −0.0000 | 0.72 | 2.634 | 8 |
| 45 | Cl 49 | 0.0001 0.0000 −0.0200 | 1.03 | 4.106 | 8 |
| 46 | Cl 57 | −0.0149 −0.0133 0.0000 | 0.07 | 2.265 | 8 |
| 47 | Cl 57 | 0.0149 −0.0133 −0.0000 | 0.66 | 3.533 | 8 |
| 48 | Cl 57 | 0.0001 0.0000 −0.0200 | 0.70 | 3.545 | 8 |

## The run that the report quotes

```
DAV:   2    -0.653787090027E+03   -0.47664E-01   -0.11398E+00  1112   0.402E+00    0.375E+00
DAV:   3    -0.653767117300E+03    0.19973E-01   -0.79608E-02  1112   0.102E+00    0.255E+00
DAV:   4    -0.653764516861E+03    0.26004E-02   -0.29134E-02  1128   0.423E-01    0.698E-01
DAV:   5    -0.653765015339E+03   -0.49848E-03   -0.32364E-03  1112   0.173E-01    0.242E-01
DAV:   6    -0.653764993890E+03    0.21449E-04   -0.22323E-04  1104   0.523E-02    0.739E-02
DAV:   7    -0.653764991346E+03    0.25438E-05   -0.86608E-05   936   0.234E-02    0.197E-02
DAV:   8    -0.653764992074E+03   -0.72771E-06   -0.60507E-06   584   0.933E-03
   1 F= -.65376499E+03 E0= -.65376499E+03  d E =-.262505E-28
```

```
  FREE ENERGIE OF THE ION-ELECTRON SYSTEM (eV)
  ---------------------------------------------------
  free  energy   TOTEN  =      -653.76499207 eV

  energy  without entropy=     -653.76499207  energy(sigma->0) =     -653.76499207
 POSITION                                       TOTAL-FORCE (eV/Angst)
 -----------------------------------------------------------------------------------
     -0.32966     13.95255      1.19320        -0.004885      0.003720      0.015990
     -0.32966      6.36863      1.19320        -0.003378      0.005603      0.016748
      0.29455      2.57667      4.83226         0.021485      0.023663     -0.006542
      0.29455     10.16059      4.83226         0.003800      0.003771     -0.015376
      0.25945      1.21529     10.85772         0.003662     -0.006166     -0.015054
      0.25945      8.79921     10.85772         0.004678     -0.004850     -0.016566
     -0.36476     12.59117      7.21866        -0.006702     -0.006407      0.015742
     -0.36476      5.00725      7.21866         0.013901     -0.003442      0.011833
      1.76267      7.23942      6.04573         0.002621      0.007534     -0.004185
     -6.71327      7.23942      6.04602        -0.004988     -0.001631     -0.003566
     -1.86798     11.03138     12.03065         0.005666      0.001054      0.003434
     -1.86798      3.44746     12.03065         0.005103      0.001039      0.003677
     -1.83287      7.92842      6.00519         0.006544      0.000690      0.003360
      6.64306      7.92842      6.00489         0.001530     -0.004935      0.004640
      1.79777      4.13646      0.02027        -0.004441      0.000416     -0.003094
      1.79777     11.72038      0.02027        -0.006099     -0.001691     -0.003642
      4.52559      6.25662      0.97190         0.003236      0.005916      0.004930
     -3.95035      6.25662      0.97220         0.003931      0.006389      0.004546
     -4.56069     10.04858      5.05356         0.000876      0.012684     -0.003229
      3.91524     10.04858      5.05326        -0.005779      0.004776     -0.004739
     -4.59579      8.91122     11.07902        -0.002437     -0.006066     -0.004042
      3.88014      8.91122     11.07872        -0.004570     -0.007065     -0.004957
      4.49049      5.11926      6.99736         0.042973      0.011953      0.019292
     -3.98545      5.11926      6.99766         0.001897     -0.006449      0.004684
      1.91349      5.20917      3.43017        -0.005072      0.008688      0.007498
      1.91349     12.79309      3.43017        -0.011269      0.001236      0.009628
     -1.94859      9.00113      2.59529         0.011536      0.002869     -0.009510
      6.52734      9.00113      2.59499         0.008248      0.000909     -0.012081
     -1.98369      9.95867      8.62075         0.009890     -0.000837     -0.010938
     -1.98369      2.37475      8.62075         0.008748     -0.003975     -0.008876
      1.87838      6.16671      9.45563        -0.007739     -0.001341      0.007573
     -6.59755      6.16671      9.45592        -0.011486     -0.003864      0.010162
     -1.85262     12.62419      3.80553        -0.013715     -0.017159      0.001142
     -1.85262      5.04027      3.80553        -0.012331     -0.013157     -0.002257
     -6.65841      8.83223      2.22023         0.013335     -0.017408     -0.001486
      1.81752      8.83223      2.21993         0.011223     -0.016887      0.001344
      1.78242      2.54365      8.24539         0.015974      0.029438     -0.010214
      1.78242     10.12757      8.24539         0.011011      0.014603      0.000009
      6.58821      6.33561      9.83069        -0.013151      0.014690     -0.001550
     -1.88773      6.33561      9.83099        -0.011555      0.018228      0.000706
      4.28270      7.18765      4.00909         0.005830      0.004247     -0.003191
     -4.19324      7.18765      4.00939         0.001650     -0.002292      0.001474
     -4.31780     10.97961      2.01637        -0.002012     -0.002963     -0.003033
      4.15813     10.97961      2.01607        -0.001091     -0.001453     -0.001805
     -4.35290      7.98019      8.04183        -0.004150      0.001465     -0.001701
      4.12303      7.98019      8.04153        -0.000115      0.006874      0.000658
      4.24760      4.18823     10.03455         0.000383     -0.001324      0.005899
     -4.22834      4.18823     10.03485         0.002476      0.002439      0.001539
     -0.01295      7.40176      3.87753         0.004345      0.015711      0.004071
     -0.01295     14.98568      3.87753         0.012379      0.026513      0.010082
     -0.02215     11.19372      2.14793        -0.009053      0.018256     -0.008826
     -0.02215      3.60980      2.14793        -0.012010      0.012185     -0.000326
     -0.05725      7.76608      8.17339        -0.015314     -0.021935     -0.004862
     -0.05725      0.18216      8.17339        -0.006055     -0.010815     -0.009568
     -0.04805      3.97412      9.90299         0.010879     -0.020057      0.000718
     -0.04805     11.55804      9.90299         0.011240     -0.016833      0.008932
      2.08604      4.30513      6.09407        -0.104323     -0.054679     -0.003494
      2.07114     11.87571      6.09408         0.002384      0.013881     -0.002342
     -2.17645      8.08375     11.98230        -0.001380      0.009778      0.001490
      6.29949      8.08375     11.98200         0.001501      0.013041      0.003247
     -2.14134     10.87605      5.95684         0.007407     -0.018391     -0.001521
     -2.14134      3.29213      5.95684         0.012823     -0.009620      0.000870
      2.10624      7.08409      0.06862        -0.000081     -0.011038     -0.001649
     -6.36969      7.08409      0.06891         0.000019     -0.009528     -0.001696
 -----------------------------------------------------------------------------------
    total drift:                               -0.000307      0.000245     -0.000187
```

## Frequencies at the wave vectors that the supercell holds, in THz

(0.500, 0.500, 0.000): 1.64 1.64 1.93 1.93 2.10 2.10 2.26 2.26 2.28 2.28 2.51 2.51 2.60 2.60 2.69 2.69 2.76 2.76 2.99 2.99 3.08 3.08 3.11 3.11 3.25 3.25 3.41 3.41 3.54 3.54 3.61 3.61 3.72 3.72 3.79 3.79 3.98 3.98 4.03 4.03 4.19 4.19 4.36 4.36 4.49 4.49 4.59 4.59 4.62 4.62 4.72 4.72 4.91 4.91 4.97 4.97 4.99 4.99 5.17 5.17 5.24 5.24 5.44 5.44 5.59 5.59 5.66 5.66 5.86 5.86 5.93 5.93 6.12 6.12 6.32 6.32 6.42 6.42 6.49 6.49 6.64 6.64 6.73 6.73 6.85 6.85 7.31 7.31 7.32 7.32 7.42 7.42 8.10 8.10 8.20 8.20

Further known sources of error: the phonons' missing dipole–dipole term.
